# A comparison of methods: Ba2Ge3Br16 (part 2 of 2)

The nominal charges in Ba2Ge3Br16 are Ba +2, Ge +4 and Br -1.

VASP's OUTCAR for polymorph S3, relaxed in r2SCAN+D3(BJ)
  FREE ENERGIE OF THE ION-ELECTRON SYSTEM (eV)
  ---------------------------------------------------
  free  energy   TOTEN  =      -672.72716553 eV
  energy  without entropy=     -672.72716553  energy(sigma->0) =     -672.72716553
 Edisp (eV)   -4.09396
  in kB      -0.71944    -0.41062    -0.41897     0.00288     0.01143     0.01344
  external pressure =       -0.52 kB  Pullay stress =        0.00 kB
 VOLUME and BASIS-vectors are now :
 -----------------------------------------------------------------------------
  energy-cutoff  :      600.00
  volume of cell :     1550.81
      direct lattice vectors                 reciprocal lattice vectors
     8.030679239  0.000000000 -0.000000000     0.124522468  0.000043934  0.025323778
    -0.003507359  9.940832362 -0.000000000     0.000000000  0.100595198  0.012851631
    -3.949742686 -2.481791387 19.426040585     0.000000000  0.000000000  0.051477294
  length of vectors
     8.030679239  9.940832981 19.978258397     0.127071400  0.101412811  0.051477294

VASP's OUTCAR for polymorph S3, relaxed in r2SCAN+D4
  FREE ENERGIE OF THE ION-ELECTRON SYSTEM (eV)
  ---------------------------------------------------
  free  energy   TOTEN  =      -672.00172206 eV
  energy  without entropy=     -672.00172206  energy(sigma->0) =     -672.00172206
  Edisp (eV):   -3.32456
  in kB      -0.71117    -0.45171    -0.38875     0.01111     0.01671     0.00671
  external pressure =       -0.52 kB  Pullay stress =        0.00 kB
 VOLUME and BASIS-vectors are now :
 -----------------------------------------------------------------------------
  energy-cutoff  :      600.00
  volume of cell :     1569.70
      direct lattice vectors                 reciprocal lattice vectors
     8.065660450  0.000000000  0.000000000     0.123982407  0.000044863  0.025174226
    -0.003606845  9.967898674 -0.000000000    -0.000000000  0.100322047  0.012807990
    -3.963413005 -2.492623483 19.524148014    -0.000000000  0.000000000  0.051218624
  length of vectors
     8.065660450  9.967899326 20.077703308     0.126512375  0.101136332  0.051218624

VASP's OUTCAR for polymorph S3, relaxed in r2SCAN+rVV10
  FREE ENERGIE OF THE ION-ELECTRON SYSTEM (eV)
  ---------------------------------------------------
  free  energy   TOTEN  =      -657.06888909 eV
  energy  without entropy=     -657.06888909  energy(sigma->0) =     -657.06888909
  in kB      -0.51978    -0.15325    -0.11168     0.00964     0.00870    -0.00185
  external pressure =       -0.26 kB  Pullay stress =        0.00 kB
 VOLUME and BASIS-vectors are now :
 -----------------------------------------------------------------------------
  energy-cutoff  :      600.00
  volume of cell :     1521.80
      direct lattice vectors                 reciprocal lattice vectors
     7.979013961 -0.000254041  0.001681639     0.125323369  0.000046026  0.025628971
    -0.003316828  9.902394242 -0.001564348     0.000000498  0.100987715  0.012893487
    -3.937841767 -2.458992111 19.260109043    -0.000010942  0.000008198  0.051919596
  length of vectors
     7.979014142  9.902394921 19.811739962     0.127917134  0.101807469  0.051919597

VASP's OUTCAR for polymorph S81, relaxed in r2SCAN+D3(BJ)
  FREE ENERGIE OF THE ION-ELECTRON SYSTEM (eV)
  ---------------------------------------------------
  free  energy   TOTEN  =      -672.53498248 eV
  energy  without entropy=     -672.53498248  energy(sigma->0) =     -672.53498248
 Edisp (eV)   -3.88218
  in kB      -0.48234    -0.46448    -0.40712     0.03503     0.03170     0.00262
  external pressure =       -0.45 kB  Pullay stress =        0.00 kB
 VOLUME and BASIS-vectors are now :
 -----------------------------------------------------------------------------
  energy-cutoff  :      600.00
  volume of cell :     1624.43
      direct lattice vectors                 reciprocal lattice vectors
     8.347441059 -0.004789388  0.001830741     0.119797564 -0.002531322 -0.008317989
     0.208708915  9.891393022 -0.004265983     0.000061561  0.101089694 -0.016235535
     1.432684795  3.158652531 19.672613943    -0.000011135  0.000022157  0.050829339
  length of vectors
     8.347442634  9.893595581 19.976020897     0.120112667  0.102385168  0.050829345

VASP's OUTCAR for polymorph S81, relaxed in r2SCAN+D4
  FREE ENERGIE OF THE ION-ELECTRON SYSTEM (eV)
  ---------------------------------------------------
  free  energy   TOTEN  =      -671.85153400 eV
  energy  without entropy=     -671.85153400  energy(sigma->0) =     -671.85153400
  Edisp (eV):   -3.14858
  in kB      -0.64154    -0.65408    -0.55939     0.02383     0.01028     0.02142
  external pressure =       -0.62 kB  Pullay stress =        0.00 kB
 VOLUME and BASIS-vectors are now :
 -----------------------------------------------------------------------------
  energy-cutoff  :      600.00
  volume of cell :     1647.81
      direct lattice vectors                 reciprocal lattice vectors
     8.389919357 -0.012123963  0.002796087     0.119189915 -0.002425134 -0.008287863
     0.201086003  9.927803946 -0.013131856     0.000150873  0.100702916 -0.016056632
     1.439445109  3.151495765 19.778867412    -0.000016749  0.000067203  0.050549523
  length of vectors
     8.389928582  9.929848902 20.080027985     0.119502325  0.101975073  0.050549571

VASP's OUTCAR for polymorph S81, relaxed in r2SCAN+rVV10
  FREE ENERGIE OF THE ION-ELECTRON SYSTEM (eV)
  ---------------------------------------------------
  free  energy   TOTEN  =      -656.83670762 eV
  energy  without entropy=     -656.83670762  energy(sigma->0) =     -656.83670762
  in kB      -0.26190    -0.24811    -0.21747     0.00306     0.06201    -0.02249
  external pressure =       -0.24 kB  Pullay stress =        0.00 kB
 VOLUME and BASIS-vectors are now :
 -----------------------------------------------------------------------------
  energy-cutoff  :      600.00
  volume of cell :     1593.33
      direct lattice vectors                 reciprocal lattice vectors
     8.288987660  0.008938112  0.001588448     0.120646260 -0.002474622 -0.008334188
     0.202277770  9.848074555  0.004054396    -0.000106368  0.101551615 -0.016366881
     1.413048737  3.147608066 19.520785487    -0.000009795 -0.000020891  0.051231524
  length of vectors
     8.288992631  9.850152545 19.823350103     0.120959094  0.102862124  0.051231530

VASP's OUTCAR for polymorph S8, relaxed in r2SCAN+D3(BJ)
  FREE ENERGIE OF THE ION-ELECTRON SYSTEM (eV)
  ---------------------------------------------------
  free  energy   TOTEN  =      -672.67871726 eV
  energy  without entropy=     -672.67871726  energy(sigma->0) =     -672.67871726
 Edisp (eV)   -3.98637
  in kB      -0.50559    -0.49948    -0.35179     0.01371    -0.01168     0.00045
  external pressure =       -0.45 kB  Pullay stress =        0.00 kB
 VOLUME and BASIS-vectors are now :
 -----------------------------------------------------------------------------
  energy-cutoff  :      600.00
  volume of cell :     1587.14
      direct lattice vectors                 reciprocal lattice vectors
     8.748104685 -0.000271835  0.003845285     0.114305857  0.000028319  0.010507384
    -0.002484404  9.846196978  0.000490340     0.000003113  0.101562051  0.000097407
    -1.693717577 -0.017619550 18.425360637    -0.000023855 -0.000002709  0.054270826
  length of vectors
     8.748105534  9.846197304 18.503051215     0.114787782  0.101562098  0.054270832

VASP's OUTCAR for polymorph S8, relaxed in r2SCAN+D4
  FREE ENERGIE OF THE ION-ELECTRON SYSTEM (eV)
  ---------------------------------------------------
  free  energy   TOTEN  =      -671.97976211 eV
  energy  without entropy=     -671.97976211  energy(sigma->0) =     -671.97976211
  Edisp (eV):   -3.25218
  in kB       0.06328     0.10970     0.02504    -0.00956     0.00570    -0.02289
  external pressure =        0.07 kB  Pullay stress =        0.00 kB
 VOLUME and BASIS-vectors are now :
 -----------------------------------------------------------------------------
  energy-cutoff  :      600.00
  volume of cell :     1600.69
      direct lattice vectors                 reciprocal lattice vectors
     8.726893269  0.002104067  0.006533302     0.114580546 -0.000004772  0.010379908
     0.000187699  9.866561045  0.002464041    -0.000024494  0.101352418  0.000076525
    -1.683976083 -0.014442351 18.588877205    -0.000040268 -0.000013433  0.053791952
  length of vectors
     8.726895969  9.866561355 18.665003075     0.115049746  0.101352450  0.053791969

VASP's OUTCAR for polymorph S8, relaxed in r2SCAN+rVV10
  FREE ENERGIE OF THE ION-ELECTRON SYSTEM (eV)
  ---------------------------------------------------
  free  energy   TOTEN  =      -656.99149468 eV
  energy  without entropy=     -656.99149468  energy(sigma->0) =     -656.99149468
  in kB      -0.24095    -0.21268    -0.21475    -0.01122     0.01031    -0.00076
  external pressure =       -0.22 kB  Pullay stress =        0.00 kB
 VOLUME and BASIS-vectors are now :
 -----------------------------------------------------------------------------
  energy-cutoff  :      600.00
  volume of cell :     1557.50
      direct lattice vectors                 reciprocal lattice vectors
     8.722585297  0.001062324 -0.005938321     0.114652112  0.000044268  0.010588204
    -0.003368342  9.790618742 -0.004459762    -0.000012401  0.102138612  0.000056968
    -1.684376732 -0.010377375 18.238958751     0.000037326  0.000024989  0.054831153
  length of vectors
     8.722587383  9.790620338 18.316573069     0.115139997  0.102138629  0.054831171

VASP's OUTCAR for polymorph S167, relaxed in r2SCAN+D3(BJ)
  FREE ENERGIE OF THE ION-ELECTRON SYSTEM (eV)
  ---------------------------------------------------
  free  energy   TOTEN  =      -672.45734350 eV
  energy  without entropy=     -672.45734350  energy(sigma->0) =     -672.45734350
 Edisp (eV)   -3.86253
  in kB      -0.69363    -0.65988    -0.62918    -0.00312     0.00738     0.00966
  external pressure =       -0.66 kB  Pullay stress =        0.00 kB
 VOLUME and BASIS-vectors are now :
 -----------------------------------------------------------------------------
  energy-cutoff  :      600.00
  volume of cell :     1634.59
      direct lattice vectors                 reciprocal lattice vectors
     8.355695237  0.000831520  0.013072865     0.119672441  0.000488713  0.004065588
    -0.040070803  9.755676450  0.006799386    -0.000039921  0.102491020  0.018996867
    -0.665934627 -3.716339315 20.048822923    -0.000078019 -0.000035078  0.049869146
  length of vectors
     8.355705505  9.755761113 20.401224165     0.119742478  0.104236710  0.049869220

VASP's OUTCAR for polymorph S167, relaxed in r2SCAN+D4
  FREE ENERGIE OF THE ION-ELECTRON SYSTEM (eV)
  ---------------------------------------------------
  free  energy   TOTEN  =      -671.77640123 eV
  energy  without entropy=     -671.77640123  energy(sigma->0) =     -671.77640123
  Edisp (eV):   -3.14195
  in kB      -0.48686    -0.47193    -0.43080    -0.00645     0.01457     0.03098
  external pressure =       -0.46 kB  Pullay stress =        0.00 kB
 VOLUME and BASIS-vectors are now :
 -----------------------------------------------------------------------------
  energy-cutoff  :      600.00
  volume of cell :     1653.71
      direct lattice vectors                 reciprocal lattice vectors
     8.400609030 -0.001000218  0.008303704     0.119034975  0.000513351  0.004122005
    -0.042430459  9.787599821  0.006364988    -0.000006563  0.102157746  0.018944906
    -0.680284089 -3.729328773 20.109645841    -0.000049150 -0.000032546  0.049719682
  length of vectors
     8.400613194  9.787693860 20.463834816     0.119107429  0.103899541  0.049719717

VASP's OUTCAR for polymorph S167, relaxed in r2SCAN+rVV10
  FREE ENERGIE OF THE ION-ELECTRON SYSTEM (eV)
  ---------------------------------------------------
  free  energy   TOTEN  =      -656.74815144 eV
  energy  without entropy=     -656.74815144  energy(sigma->0) =     -656.74815144
  in kB      -0.49985    -0.39326    -0.40842     0.01835     0.04156     0.02431
  external pressure =       -0.43 kB  Pullay stress =        0.00 kB
 VOLUME and BASIS-vectors are now :
 -----------------------------------------------------------------------------
  energy-cutoff  :      600.00
  volume of cell :     1600.95
      direct lattice vectors                 reciprocal lattice vectors
     8.303217694 -0.000093813 -0.001372671     0.120435949  0.000507095  0.004268433
    -0.040675380  9.696243730 -0.004250436     0.000004337  0.103141149  0.019183976
    -0.689247898 -3.698881375 19.886902185     0.000008314  0.000022079  0.050288747
  length of vectors
     8.303217808  9.696329977 20.239705151     0.120512633  0.104910064  0.050288753

VASP's OUTCAR for polymorph S251, relaxed in r2SCAN+D3(BJ)
  FREE ENERGIE OF THE ION-ELECTRON SYSTEM (eV)
  ---------------------------------------------------
  free  energy   TOTEN  =      -336.17245336 eV
  energy  without entropy=     -336.17245336  energy(sigma->0) =     -336.17245336
 Edisp (eV)   -2.16487
  in kB      -0.42343    -0.35358    -0.61601     0.00000     0.00000     0.00462
  external pressure =       -0.46 kB  Pullay stress =        0.00 kB
 VOLUME and BASIS-vectors are now :
 -----------------------------------------------------------------------------
  energy-cutoff  :      600.00
  volume of cell :      734.63
      direct lattice vectors                 reciprocal lattice vectors
     0.000000000  5.430467719 -0.000000000     0.029074766  0.184146201  0.000379865
    -0.102775225 -0.000000000  7.866388930    -0.000065830  0.000000000  0.127122272
    17.196926772 -2.715233859  0.008905381     0.058149531  0.000000000  0.000759730
  length of vectors
     5.430467719  7.867060286 17.409964521     0.186427760  0.127122289  0.058154494

VASP's OUTCAR for polymorph S251, relaxed in r2SCAN+D4
  FREE ENERGIE OF THE ION-ELECTRON SYSTEM (eV)
  ---------------------------------------------------
  free  energy   TOTEN  =      -335.78062793 eV
  energy  without entropy=     -335.78062793  energy(sigma->0) =     -335.78062793
  Edisp (eV):   -1.73794
  in kB      -0.65922    -0.50295    -0.85015     0.00000     0.00000    -0.02448
  external pressure =       -0.67 kB  Pullay stress =        0.00 kB
 VOLUME and BASIS-vectors are now :
 -----------------------------------------------------------------------------
  energy-cutoff  :      600.00
  volume of cell :      748.82
      direct lattice vectors                 reciprocal lattice vectors
    -0.000000000  5.442792755 -0.000000000     0.028823212  0.183729208  0.000430415
    -0.118433206 -0.000000000  7.931003007     0.000169263  0.000000000  0.126089985
    17.347477557 -2.721396377 -0.023287205     0.057646424  0.000000000  0.000860831
  length of vectors
     5.442792755  7.931887236 17.559655980     0.185976839  0.126090098  0.057652851

VASP's OUTCAR for polymorph S251, relaxed in r2SCAN+rVV10
  FREE ENERGIE OF THE ION-ELECTRON SYSTEM (eV)
  ---------------------------------------------------
  free  energy   TOTEN  =      -328.40710998 eV
  energy  without entropy=     -328.40710998  energy(sigma->0) =     -328.40710998
  in kB      -0.32340    -0.09082    -0.76277     0.00000     0.00000     0.03037
  external pressure =       -0.39 kB  Pullay stress =        0.00 kB
 VOLUME and BASIS-vectors are now :
 -----------------------------------------------------------------------------
  energy-cutoff  :      600.00
  volume of cell :      720.24
      direct lattice vectors                 reciprocal lattice vectors
     0.000000000  5.403094981 -0.000000000     0.029286861  0.185079108  0.000358749
    -0.095643978 -0.000000000  7.808007332     0.000171127  0.000000000  0.128075746
    17.072781850 -2.701547490 -0.022811594     0.058573721  0.000000000  0.000717497
  length of vectors
     5.403094981  7.808593105 17.285217942     0.187382297  0.128075861  0.058578116

VASP's OUTCAR for BaBr2, relaxed in r2SCAN+D3(BJ)
  FREE ENERGIE OF THE ION-ELECTRON SYSTEM (eV)
  ---------------------------------------------------
  free  energy   TOTEN  =      -249.22917498 eV
  energy  without entropy=     -249.22917498  energy(sigma->0) =     -249.22917498
 Edisp (eV)   -1.51053
  in kB      -0.20394    -0.21678    -0.20220     0.00000     0.00000     0.00000
  external pressure =       -0.21 kB  Pullay stress =        0.00 kB
 VOLUME and BASIS-vectors are now :
 -----------------------------------------------------------------------------
  energy-cutoff  :      600.00
  volume of cell :      405.89
      direct lattice vectors                 reciprocal lattice vectors
     0.000000000 -4.948104889  0.000000000    -0.000000000 -0.202097575 -0.000000000
    -8.257401286  0.000000000  0.000000000    -0.121103476 -0.000000000 -0.000000000
     0.000000000  0.000000000 -9.933947974    -0.000000000 -0.000000000 -0.100664912
  length of vectors
     4.948104889  8.257401286  9.933947974     0.202097575  0.121103476  0.100664912

VASP's OUTCAR for BaBr2, relaxed in r2SCAN+D4
  FREE ENERGIE OF THE ION-ELECTRON SYSTEM (eV)
  ---------------------------------------------------
  free  energy   TOTEN  =      -248.78299261 eV
  energy  without entropy=     -248.78299261  energy(sigma->0) =     -248.78299261
  Edisp (eV):   -1.05538
  in kB      -0.19987    -0.22754    -0.21526     0.00000     0.00000     0.00000
  external pressure =       -0.21 kB  Pullay stress =        0.00 kB
 VOLUME and BASIS-vectors are now :
 -----------------------------------------------------------------------------
  energy-cutoff  :      600.00
  volume of cell :      408.76
      direct lattice vectors                 reciprocal lattice vectors
     0.000000000 -4.962878612  0.000000000    -0.000000000 -0.201495962 -0.000000000
    -8.278118858  0.000000000  0.000000000    -0.120800392 -0.000000000 -0.000000000
     0.000000000  0.000000000 -9.949559795    -0.000000000 -0.000000000 -0.100506959
  length of vectors
     4.962878612  8.278118858  9.949559795     0.201495962  0.120800392  0.100506959

VASP's OUTCAR for BaBr2, relaxed in r2SCAN+rVV10
  FREE ENERGIE OF THE ION-ELECTRON SYSTEM (eV)
  ---------------------------------------------------
  free  energy   TOTEN  =      -244.64352641 eV
  energy  without entropy=     -244.64352641  energy(sigma->0) =     -244.64352641
  in kB      -0.12490    -0.14143    -0.12794     0.00000     0.00000     0.00000
  external pressure =       -0.13 kB  Pullay stress =        0.00 kB
 VOLUME and BASIS-vectors are now :
 -----------------------------------------------------------------------------
  energy-cutoff  :      600.00
  volume of cell :      403.85
      direct lattice vectors                 reciprocal lattice vectors
     0.000000000 -4.936224271  0.000000000    -0.000000000 -0.202583988 -0.000000000
    -8.242531846  0.000000000  0.000000000    -0.121321946 -0.000000000 -0.000000000
     0.000000000  0.000000000 -9.925770649    -0.000000000 -0.000000000 -0.100747845
  length of vectors
     4.936224271  8.242531846  9.925770649     0.202583988  0.121321946  0.100747845

VASP's OUTCAR for GeBr4, relaxed in r2SCAN+D3(BJ)
  FREE ENERGIE OF THE ION-ELECTRON SYSTEM (eV)
  ---------------------------------------------------
  free  energy   TOTEN  =      -567.11414024 eV
  energy  without entropy=     -567.11414024  energy(sigma->0) =     -567.11414024
 Edisp (eV)   -3.86042
  in kB      -0.67192    -0.67192    -0.67192     0.00000    -0.00000     0.00000
  external pressure =       -0.67 kB  Pullay stress =        0.00 kB
 VOLUME and BASIS-vectors are now :
 -----------------------------------------------------------------------------
  energy-cutoff  :      600.00
  volume of cell :     1393.29
      direct lattice vectors                 reciprocal lattice vectors
    11.168990478 -0.000000000  0.000000000     0.089533607  0.000000000  0.000000000
     0.000000000 11.168990478  0.000000000     0.000000000  0.089533607 -0.000000000
     0.000000000  0.000000000 11.168990478    -0.000000000  0.000000000  0.089533607
  length of vectors
    11.168990478 11.168990478 11.168990478     0.089533607  0.089533607  0.089533607

VASP's OUTCAR for GeBr4, relaxed in r2SCAN+D4
  FREE ENERGIE OF THE ION-ELECTRON SYSTEM (eV)
  ---------------------------------------------------
  free  energy   TOTEN  =      -566.60199750 eV
  energy  without entropy=     -566.60199750  energy(sigma->0) =     -566.60199750
  Edisp (eV):   -3.31568
  in kB      -1.08959    -1.08959    -1.08959    -0.00000     0.00000     0.00000
  external pressure =       -1.09 kB  Pullay stress =        0.00 kB
 VOLUME and BASIS-vectors are now :
 -----------------------------------------------------------------------------
  energy-cutoff  :      600.00
  volume of cell :     1412.25
      direct lattice vectors                 reciprocal lattice vectors
    11.219427667 -0.000000000  0.000000000     0.089131106  0.000000000  0.000000000
     0.000000000 11.219427667  0.000000000     0.000000000  0.089131106 -0.000000000
     0.000000000  0.000000000 11.219427667    -0.000000000  0.000000000  0.089131106
  length of vectors
    11.219427667 11.219427667 11.219427667     0.089131106  0.089131106  0.089131106

VASP's OUTCAR for GeBr4, relaxed in r2SCAN+rVV10
  FREE ENERGIE OF THE ION-ELECTRON SYSTEM (eV)
  ---------------------------------------------------
  free  energy   TOTEN  =      -552.55002373 eV
  energy  without entropy=     -552.55002373  energy(sigma->0) =     -552.55002373
  in kB      -1.36501    -1.36501    -1.36501    -0.00000     0.00000     0.00000
  external pressure =       -1.37 kB  Pullay stress =        0.00 kB
 VOLUME and BASIS-vectors are now :
 -----------------------------------------------------------------------------
  energy-cutoff  :      600.00
  volume of cell :     1369.55
      direct lattice vectors                 reciprocal lattice vectors
    11.105180149 -0.000000000  0.000000000     0.090048066  0.000000000  0.000000000
     0.000000000 11.105180149  0.000000000     0.000000000  0.090048066 -0.000000000
     0.000000000  0.000000000 11.105180149    -0.000000000  0.000000000  0.090048066
  length of vectors
    11.105180149 11.105180149 11.105180149     0.090048066  0.090048066  0.090048066

VASP's OUTCAR for GeBr4 gas, relaxed in r2SCAN+D3(BJ)
  FREE ENERGIE OF THE ION-ELECTRON SYSTEM (eV)
  ---------------------------------------------------
  free  energy   TOTEN  =       -70.26459863 eV
  energy  without entropy=      -70.26459863  energy(sigma->0) =      -70.26459863
 Edisp (eV)   -0.07725
  in kB      -0.04069    -0.04105    -0.03794     0.00053     0.00116    -0.00057
  external pressure =       -0.04 kB  Pullay stress =        0.00 kB
 VOLUME and BASIS-vectors are now :
 -----------------------------------------------------------------------------
  energy-cutoff  :      600.00
  volume of cell :     2727.00
      direct lattice vectors                 reciprocal lattice vectors
    13.657080000  0.000000000  0.000000000     0.073222094 -0.000000000 -0.000000000
     0.000000000 13.981100000  0.000000000     0.000000000  0.071525130 -0.000000000
     0.000000000  0.000000000 14.281900000     0.000000000 -0.000000000  0.070018695
  length of vectors
    13.657080000 13.981100000 14.281900000     0.073222094  0.071525130  0.070018695

VASP's OUTCAR for GeBr4 gas, relaxed in r2SCAN+D4
  FREE ENERGIE OF THE ION-ELECTRON SYSTEM (eV)
  ---------------------------------------------------
  free  energy   TOTEN  =       -70.25383347 eV
  energy  without entropy=      -70.25383347  energy(sigma->0) =      -70.25383347
  Edisp (eV):   -0.06648
  in kB      -0.04070    -0.04104    -0.03794     0.00053     0.00116    -0.00056
  external pressure =       -0.04 kB  Pullay stress =        0.00 kB
 VOLUME and BASIS-vectors are now :
 -----------------------------------------------------------------------------
  energy-cutoff  :      600.00
  volume of cell :     2727.00
      direct lattice vectors                 reciprocal lattice vectors
    13.657080000  0.000000000  0.000000000     0.073222094 -0.000000000 -0.000000000
     0.000000000 13.981100000  0.000000000     0.000000000  0.071525130 -0.000000000
     0.000000000  0.000000000 14.281900000     0.000000000 -0.000000000  0.070018695
  length of vectors
    13.657080000 13.981100000 14.281900000     0.073222094  0.071525130  0.070018695

VASP's OUTCAR for GeBr4 gas, relaxed in r2SCAN+rVV10
  FREE ENERGIE OF THE ION-ELECTRON SYSTEM (eV)
  ---------------------------------------------------
  free  energy   TOTEN  =       -68.41871961 eV
  energy  without entropy=      -68.41871961  energy(sigma->0) =      -68.41871961
  in kB      -0.02253    -0.02460    -0.02076     0.00134    -0.00018    -0.00006
  external pressure =       -0.02 kB  Pullay stress =        0.00 kB
 VOLUME and BASIS-vectors are now :
 -----------------------------------------------------------------------------
  energy-cutoff  :      600.00
  volume of cell :     2727.00
      direct lattice vectors                 reciprocal lattice vectors
    13.657080000 -0.000000000 -0.000000000     0.073222094 -0.000000000 -0.000000000
     0.000000000 13.981100000 -0.000000000     0.000000000  0.071525130  0.000000000
     0.000000000 -0.000000000 14.281900000     0.000000000  0.000000000  0.070018695
  length of vectors
    13.657080000 13.981100000 14.281900000     0.073222094  0.071525130  0.070018695
